# Thermoelectric transport: CsZnCuF4, polymorph S32

The nominal charges in CsZnCuF4 are Cs +1, Zn +2, Cu +1 and F -1.

Seebeck coefficient from the bands alone at 300 K, by net doping, for S32 with a gap of 4.98 eV, in μV/K (VASP, r²SCAN without spin–orbit coupling; BoltzTraP2; ± is the largest change with a tenth of the k-points left out)
| State | Carriers | 10¹⁸ per cm³ | 10¹⁹ | 10²⁰ | 10¹⁹, with the rate following the density of states |
| --- | --- | --- | --- | --- | --- |
| S32 | holes (too heavy for band transport) | +647 | +448 ± 1 | +248 | +434 |
| S32 | electrons | −508 | −311 ± 1 | −123 | −289 |

No power factor or zT
Neither is given for holes and electrons, since their scattering wasn't calculated.
